# The study of a defect in HSE06 for F1-1: SrLi2ThO4

Its self-consistent runs, the preliminary ones and those for corrections included. Energies and band edges depend on the cutoff and k-points, and different programs and functionals share no zero. A gap that is reported also takes in k-points off these meshes
| Program | Functional | Cutoff (eV) | Cell | Å³/atom | k-points | Energy (eV) | Band edges on its mesh (eV) | Pressure (GPa) | Largest force (eV/Å) |
| --- | --- | --- | --- | --- | --- | --- | --- | --- | --- |
| Our DFT code | r2scan+rvv10 | 500 | Li4Sr2Th2O8 | 12.860 | 26 | −38983.81686 | 8.1706 12.7224 | −0.299 | 0.0231 |
| Our DFT code | r2scan+rvv10 | 500 | Li4Sr2Th2O8 | 12.834 | 26 | −38983.81767 | 8.1947 12.7550 | 0.002 | 0.0059 |
| Our DFT code | r2scan+rvv10 | 500 | Li4Sr2Th2O8 | 12.834 | 101 | −38983.81769 | 8.1948 12.7550 | 0.002 | 0.0059 |
| Our DFT code | r2scan (the frozen core as stored) | 500 | Li4Sr2Th2O8 | 12.834 | 26 | −38996.17974 | 8.2161 12.8372 | 1.145 | 0.0129 |
| Our DFT code | r2scan (the frozen core as stored) | 500 | Li4Sr2Th2O8 | 12.834 | 101 | −38996.17975 | 8.2161 12.8372 | 1.145 | 0.0129 |
| Our DFT code | r2scan (the frozen core as stored) | 500 | Li4Sr2Th2O8 | 12.834 | 101 | −38996.17975 | 8.2161 12.8372 |  |  |
| Our DFT code | hse06 (the frozen core as stored) | 500 | Li4Sr2Th2O8 | 12.834 | 19 | −38947.82337 | 7.4790 13.0755 |  |  |
| Our DFT code | r2scan (the frozen core as stored) | 500 | Li4Sr2Th2O8 | 12.834 | 46 | −38996.17974 | 8.2161 12.8372 | 1.145 | 0.0129 |
| VASP | r2scan | 420 | Li4Sr2Th2O8 | 12.834 | 46 | −283.19900 |  | −0.513 | 0.0325 |
| VASP | r2scan+rvv10 | 420 | Li4Sr2Th2O8 | 12.834 | 46 | −280.81793 |  | −1.492 | 0.0249 |
| Our DFT code | r2scan | 500 | Li4Sr2Th2O8 | 12.834 | 26 | −38996.18116 | 8.2158 12.8355 | 1.139 | 0.0135 |
| Our DFT code | r2scan | 500 | Li4Sr2Th2O8 | 12.834 | 101 | −38996.18118 | 8.2158 12.8355 | 1.139 | 0.0135 |
| Our DFT code | r2scan | 500 | Li4Sr2Th2O8 | 12.834 | 26 | −38996.18116 | 8.2158 12.8355 |  |  |

Its other runs
| Program | Run | Functional | Cutoff or basis | Atoms | k-mesh | Charge | Energy (eV) | Levels round the gap (eV) |
| --- | --- | --- | --- | --- | --- | --- | --- | --- |
| VASP | supercell | pbesol | 300 eV | 96 | one point |  | −690.63238 | 2.951 3.042 7.362 7.382 |
| VASP | supercell | pbesol | 300 eV | 95 | one point | -1 | −681.98832 | 2.906 2.985 7.313 7.336 |
| VASP | supercell | pbesol | 300 eV | 95 | one point | -1 | −682.01574 | 2.911 3.012 7.311 7.334 |
| VASP | supercell | pbesol | 300 eV | 95 | one point | +1 | −687.93465 | 2.790 2.833 2.910 7.325 |
| VASP | supercell | pbesol | 300 eV | 95 | one point | +1 | −687.93401 | 2.788 2.832 2.909 7.327 |
| VASP | supercell | pbesol | 300 eV | 95 | one point | +1 | −687.23386 | 2.955 3.037 5.858 7.221 |
| VASP | supercell | pbesol | 300 eV | 95 | one point | -1 | −682.01563 | 2.917 3.014 7.314 7.338 |
| VASP | supercell | pbesol | 300 eV | 95 | one point |  | −685.01944 | 2.844 2.918 7.314 7.341; 2.860 2.906 2.999 7.319 |
| VASP | supercell | pbesol | 300 eV | 95 | one point |  | −685.02029 | 2.842 2.917 7.319 7.338; 2.857 2.904 2.998 7.324 |
| VASP | supercell | pbesol | 300 eV | 95 | one point |  | −685.02075 | 2.843 2.917 7.320 7.340; 2.857 2.905 2.998 7.325 |
| VASP | supercell | r2scan+rvv10 | 420 eV | 96 | one point |  | −1684.94092 | 2.540 2.635 7.515 7.533 |
| VASP | supercell | r2scan+rvv10 | 420 eV | 95 | one point | -1 | −1676.04068 | 2.499 2.597 7.465 7.477 |
| VASP | supercell | r2scan+rvv10 | 420 eV | 95 | one point | +1 | −1680.63081 | 2.545 2.634 6.034 7.357 |
| VASP | supercell distorted for a carrier | pbesol | 300 eV | 95 | one point | -1 | −681.31149 | 3.268 3.786 7.253 7.268 |
| VASP | supercell distorted for a carrier | pbesol | 300 eV | 95 | one point | -1 | −681.74975 | 3.050 3.390 7.268 7.303 |
| VASP | supercell distorted for a carrier | pbesol | 300 eV | 95 | one point | -1 | −681.25181 | 3.586 3.825 7.248 7.267 |
| VASP | supercell distorted for a carrier | pbesol | 300 eV | 95 | one point | -1 | −681.29069 | 3.214 3.811 7.260 7.263 |
| VASP | supercell distorted for a carrier | pbesol | 300 eV | 95 | one point | -1 | −681.33404 | 3.300 3.764 7.252 7.267 |
| VASP | supercell distorted for a carrier | r2scan+rvv10 | 420 eV | 95 | one point | -1 | −1675.23187 | 2.863 3.516 7.380 7.412 |
| VASP | supercell distorted for a carrier | r2scan+rvv10 | 420 eV | 95 | one point | -1 | −1675.28705 | 2.995 3.484 7.381 7.413 |
| VASP | supercell | pbesol | 300 eV | 95 | one point | -1 | −682.01265 | 2.916 3.011 7.312 7.336 |
| VASP | supercell | pbesol | 300 eV | 95 | one point | -1 | −682.01731 | 2.913 3.012 7.313 7.335 |
| VASP | supercell distorted for a carrier | r2scan+rvv10 | 420 eV | 95 | one point | -1 | −1675.43743 | 3.019 3.364 7.401 7.421 |
| VASP | supercell distorted for a carrier | r2scan+rvv10 | 420 eV | 95 | one point | -1 | −1675.20483 | 3.278 3.530 7.384 7.410 |
| VASP | supercell | pbesol | 300 eV | 95 | one point | -1 | −682.01638 | 2.913 3.011 7.310 7.333 |
| VASP | supercell | pbesol | 300 eV | 95 | one point | -1 | −682.01777 | 2.914 3.010 7.313 7.334 |
| VASP | supercell | hse06 | 420 eV | 95 | one point | +1 | −786.27733 | 1.815 1.918 6.625 7.780 |
| VASP | supercell | hse06 | 420 eV | 96 | one point |  | −789.91570 | 1.812 1.915 7.919 7.942 |
| VASP | supercell | hse06 | 420 eV | 95 | one point | -1 | −781.47759 | 1.772 1.876 7.865 7.887 |
| VASP | supercell | hse06 | 420 eV | 95 | one point |  | −783.64578 | 1.748 1.873 7.865 7.909; 1.763 1.870 2.877 7.875 |
